# A search for the first reaction for F1-1: K2Ca2Ge3F18

Its self-consistent runs, the preliminary ones and those for corrections included. Energies and band edges depend on the cutoff and k-points, and different programs and functionals share no zero
| Program | Functional | Cutoff (eV) | Cell | Å³/atom | k-points | Energy (eV) | Pressure (GPa) | Largest force (eV/Å) |
| --- | --- | --- | --- | --- | --- | --- | --- | --- |
| VASP | r2scan+rvv10 (spin) | 500 | Ca1F6Ge1 | 13.878 | 10 | −68.59895 |  | 0.1273 |
| VASP | r2scan+rvv10 | 600 | Ca1F6Ge1 | 13.299 | 6 | −68.59001 | 0.044 | 0.0072 |
| VASP | r2scan+rvv10 | 600 | Ca1F6Ge1 | 13.299 | 40 | −68.59061 | 0.061 | 0.0076 |
| VASP | r2scan+rvv10 (spin) | 500 | K2Ge1F6 | 13.944 | 12 | −73.98475 |  | 0.0758 |
| VASP | r2scan+rvv10 | 600 | K2Ge1F6 | 13.527 | 10 | −73.98352 | 0.031 | 0.0062 |
| VASP | r2scan+rvv10 | 600 | K2Ge1F6 | 13.527 | 27 | −73.98304 | 0.063 | 0.0064 |
| VASP | r2scan+rvv10 | 600 | O1H2 | 650.000 | 1 | −15.06426 | −0.002 | 0.0012 |
| VASP | r2scan+rvv10 | 600 | O1H2 | 650.000 | 1 | −15.06427 | −0.002 | 0.0012 |
| VASP | r2scan+rvv10 (spin) | 500 | H24O12 | 7.553 | 6 | −189.25167 |  | 0.1471 |
| VASP | r2scan+rvv10 | 600 | H24O12 | 7.623 | 6 | −189.36404 | 0.038 | 0.0118 |
| VASP | r2scan+rvv10 | 600 | H24O12 | 7.623 | 16 | −189.36341 | −0.243 | 0.0126 |
| VASP | r2scan+rvv10 (spin) | 500 | H24O12 | 7.799 | 6 | −189.14530 |  | 0.1302 |
| VASP | r2scan+rvv10 | 600 | H24O12 | 7.701 | 6 | −189.29032 | 0.011 | 0.0062 |
| VASP | r2scan+rvv10 | 600 | H24O12 | 7.701 | 18 | −189.29003 | −0.193 | 0.0065 |
| VASP | r2scan+rvv10 (spin) | 500 | H8O4 | 6.227 | 12 | −63.04217 |  | 0.1829 |
| VASP | r2scan+rvv10 | 600 | H8O4 | 6.064 | 12 | −63.09340 | 0.126 | 0.0226 |
| VASP | r2scan+rvv10 | 600 | H8O4 | 6.064 | 40 | −63.09294 | −0.169 | 0.0225 |
| VASP | r2scan+rvv10 (spin) | 500 | Ca1F2 | 13.533 | 10 | −30.16720 |  | 0.0000 |
| VASP | r2scan+rvv10 | 600 | Ca1F2 | 13.219 | 8 | −30.17697 | 0.034 | 0.0000 |
| VASP | r2scan+rvv10 | 600 | Ca1F2 | 13.219 | 29 | −30.17707 | 0.015 | 0.0000 |
| VASP | r2scan+rvv10 (spin) | 500 | Ge2O4 | 9.317 | 24 | −61.27382 |  | 0.2154 |
| VASP | r2scan+rvv10 | 600 | Ge2O4 | 9.285 | 16 | −61.29690 | −0.192 | 0.0018 |
| VASP | r2scan+rvv10 | 600 | Ge2O4 | 9.285 | 72 | −61.30058 | 0.059 | 0.0069 |
| VASP | r2scan+rvv10 (spin) | 500 | Ge2H28O12F12 | 8.223 | 7 | −306.61651 |  | 0.1676 |
| VASP | r2scan+rvv10 | 600 | Ge2H28O12F12 | 7.886 | 5 | −306.75331 | 0.153 | 0.0203 |
| VASP | r2scan+rvv10 | 600 | Ge2H28O12F12 | 7.886 | 24 | −306.75323 | −0.016 | 0.0237 |
| VASP | r2scan+rvv10 (spin) | 500 | K4Ge2F12 | 14.406 | 8 | −147.86744 |  | 0.0738 |
| VASP | r2scan+rvv10 | 600 | K4Ge2F12 | 13.961 | 6 | −147.85639 | −0.001 | 0.0059 |
| VASP | r2scan+rvv10 | 600 | K4Ge2F12 | 13.961 | 18 | −147.85622 | −0.029 | 0.0060 |
